# A search under pressure: Sr2Eu2MnMo12Pb7O36

DFT here is VASP in r²SCAN+rVV10.

Eu2MoO6 at 16 GPa, as DFT relaxed it:
P-3; a 8.416, b 8.416, c 4.918, α 90.0, β 90.0, γ 120.0
Eu 6g 0.090 0.375 0.757
Mo 1b 0.000 0.000 0.500
Mo 2d 0.667 0.333 0.742
O 6g 0.847 0.354 0.991
O 6g 0.841 0.049 0.720
O 6g 0.508 0.151 0.501
Eu has 9 O at 2.27–2.67 Å; Mo has 6 O at 1.87–1.92 Å.

VASP's OSZICAR for Eu2MoO6 at 16 GPa, and the stress from its OUTCAR, to which the script adds a correction for the finite basis (the Pulay stress):
       N       E                     dE             d eps       ncg     rms          rms(c)
DAV:   1     0.521883136398E+04    0.52188E+04   -0.11153E+05 10412   0.236E+03
DAV:   2     0.103533210439E+04   -0.41835E+04   -0.36727E+04 10052   0.880E+02
DAV:   3    -0.355346633881E+03   -0.13907E+04   -0.11490E+04 13724   0.404E+02
DAV:   4    -0.603916638171E+03   -0.24857E+03   -0.23671E+03 14323   0.182E+02
DAV:   5    -0.617962607451E+03   -0.14046E+02   -0.13557E+02 16112   0.516E+01
DAV:   6    -0.618733500920E+03   -0.77089E+00   -0.75954E+00 18200   0.113E+01    0.121E+02
DAV:   7    -0.495948190140E+03    0.12279E+03   -0.83397E+01 16072   0.525E+01    0.959E+01
DAV:   8    -0.491308087417E+03    0.46401E+01   -0.46268E+01 17680   0.326E+01    0.116E+02
DAV:   9    -0.492505019791E+03   -0.11969E+01   -0.56953E+00 15992   0.967E+00    0.123E+02
DAV:  10    -0.496464823679E+03   -0.39598E+01   -0.59022E+00 16816   0.216E+01    0.121E+02
DAV:  11    -0.493094684516E+03    0.33701E+01   -0.15241E+01 15600   0.521E+01    0.117E+02
DAV:  12    -0.493959364424E+03   -0.86468E+00   -0.61335E+00 15519   0.862E+00    0.814E+01
DAV:  13    -0.492988653865E+03    0.97071E+00   -0.48390E+00 17055   0.169E+01    0.709E+01
DAV:  14    -0.493331362499E+03   -0.34271E+00   -0.13373E+00 16448   0.587E+00    0.753E+01
DAV:  15    -0.493413944213E+03   -0.82582E-01   -0.20816E-01 18311   0.235E+00    0.651E+01
DAV:  16    -0.493424568966E+03   -0.10625E-01   -0.69419E-02 16016   0.145E+00    0.556E+01
DAV:  17    -0.493415047090E+03    0.95219E-02   -0.26920E-02 19120   0.838E-01    0.520E+01
DAV:  18    -0.493389533646E+03    0.25513E-01   -0.25293E-02 18040   0.140E+00    0.467E+01
DAV:  19    -0.493379929979E+03    0.96037E-02   -0.19757E-02 18112   0.856E-01    0.417E+01
DAV:  20    -0.493377927878E+03    0.20021E-02   -0.58883E-03 16264   0.485E-01    0.388E+01
DAV:  21    -0.493379328691E+03   -0.14008E-02   -0.18203E-02 15464   0.697E-01    0.312E+01
DAV:  22    -0.493367477605E+03    0.11851E-01   -0.49719E-02 16000   0.133E+00    0.178E+01
DAV:  23    -0.493358685885E+03    0.87917E-02   -0.38357E-02 17776   0.156E+00    0.859E+00
DAV:  24    -0.493354927939E+03    0.37579E-02   -0.23800E-02 17736   0.121E+00    0.268E+00
DAV:  25    -0.493358003565E+03   -0.30756E-02   -0.13250E-02 14456   0.641E-01    0.280E+00
DAV:  26    -0.493358787088E+03   -0.78352E-03   -0.34338E-03 17408   0.345E-01    0.210E+00
DAV:  27    -0.493359049642E+03   -0.26255E-03   -0.19552E-03 18128   0.371E-01    0.544E-01
DAV:  28    -0.493359072607E+03   -0.22965E-04   -0.10218E-03 16280   0.176E-01    0.343E-01
DAV:  29    -0.493359059164E+03    0.13442E-04   -0.39116E-04 16832   0.237E-01    0.430E-01
DAV:  30    -0.493359019545E+03    0.39619E-04   -0.33395E-04 16304   0.161E-01    0.189E-01
DAV:  31    -0.493359028442E+03   -0.88976E-05   -0.15989E-04 15904   0.762E-02    0.189E-01
DAV:  32    -0.493359030103E+03   -0.16611E-05   -0.37291E-05 11616   0.472E-02
   1 F= -.49335903E+03 E0= -.49335903E+03  d E =-.783202E-14  mag=    36.0001
  in kB     150.23744   150.23744   150.78164     0.00366    -0.00000     0.00000
  external pressure =      150.42 kB  Pullay stress =        0.00 kB

EuMnO3 at 16 GPa, as DFT relaxed it:
Pnma; a 5.257, b 7.458, c 5.297, α 90.0, β 90.0, γ 90.0
Eu 4c 0.977 0.750 0.003
Mn 4b 0.000 0.500 0.500
O 8d 0.280 0.469 0.720
O 4c 0.496 0.250 0.059
Eu has 9 O at 2.36–2.79 Å; Mn has 6 O at 1.89 Å.

VASP's OSZICAR for EuMnO3 at 16 GPa, and the stress from its OUTCAR, to which the script adds a correction for the finite basis (the Pulay stress):
       N       E                     dE             d eps       ncg     rms          rms(c)
DAV:   1     0.427657684452E+04    0.42766E+04   -0.88954E+04 39810   0.248E+03
DAV:   2     0.613816554645E+03   -0.36628E+04   -0.32601E+04 38235   0.977E+02
DAV:   3    -0.310025777351E+03   -0.92384E+03   -0.83152E+03 57390   0.473E+02
DAV:   4    -0.436239066028E+03   -0.12621E+03   -0.11773E+03 62715   0.202E+02
DAV:   5    -0.441130514566E+03   -0.48914E+01   -0.47705E+01 61380   0.370E+01
DAV:   6    -0.441438480140E+03   -0.30797E+00   -0.30522E+00 63300   0.813E+00    0.107E+02
DAV:   7    -0.345154766933E+03    0.96284E+02   -0.92737E+01 53535   0.129E+02    0.568E+01
DAV:   8    -0.350014024297E+03   -0.48593E+01   -0.30459E+01 60450   0.467E+01    0.600E+01
DAV:   9    -0.346979305895E+03    0.30347E+01   -0.90386E+00 59625   0.430E+01    0.654E+01
DAV:  10    -0.350569472267E+03   -0.35902E+01   -0.24281E+00 60540   0.192E+01    0.832E+01
DAV:  11    -0.346465943532E+03    0.41035E+01   -0.90937E+00 54300   0.589E+01    0.481E+01
DAV:  12    -0.345474696073E+03    0.99125E+00   -0.35374E+00 55815   0.319E+01    0.243E+01
DAV:  13    -0.345954320803E+03   -0.47962E+00   -0.92049E-01 59010   0.113E+01    0.195E+01
DAV:  14    -0.345384230636E+03    0.57009E+00   -0.21480E+00 58590   0.159E+01    0.119E+01
DAV:  15    -0.345559290041E+03   -0.17506E+00   -0.36637E-01 60960   0.289E+00    0.111E+01
DAV:  16    -0.345505194907E+03    0.54095E-01   -0.11185E-01 62355   0.242E+00    0.799E+00
DAV:  17    -0.345513242074E+03   -0.80472E-02   -0.76006E-02 62415   0.265E+00    0.533E+00
DAV:  18    -0.345573214252E+03   -0.59972E-01   -0.43362E-02 62895   0.229E+00    0.529E+00
DAV:  19    -0.345565350883E+03    0.78634E-02   -0.44571E-02 60555   0.228E+00    0.423E+00
DAV:  20    -0.345566749525E+03   -0.13986E-02   -0.18479E-02 58740   0.126E+00    0.326E+00
DAV:  21    -0.345567192611E+03   -0.44309E-03   -0.51645E-03 63330   0.474E-01    0.237E+00
DAV:  22    -0.345562144403E+03    0.50482E-02   -0.61795E-03 62010   0.769E-01    0.165E+00
DAV:  23    -0.345563336348E+03   -0.11919E-02   -0.39353E-03 61800   0.742E-01    0.811E-01
DAV:  24    -0.345563247535E+03    0.88814E-04   -0.18254E-03 62655   0.257E-01    0.291E-01
DAV:  25    -0.345563919110E+03   -0.67157E-03   -0.10324E-03 61845   0.317E-01    0.478E-01
DAV:  26    -0.345564344671E+03   -0.42556E-03   -0.45488E-04 60675   0.238E-01    0.405E-01
DAV:  27    -0.345564182050E+03    0.16262E-03   -0.44555E-04 61155   0.192E-01    0.308E-01
DAV:  28    -0.345564135932E+03    0.46118E-04   -0.17877E-04 57795   0.131E-01    0.172E-01
DAV:  29    -0.345564146775E+03   -0.10844E-04   -0.11422E-04 59535   0.583E-02    0.179E-01
DAV:  30    -0.345564157615E+03   -0.10840E-04   -0.36282E-05 43275   0.440E-02    0.146E-01
DAV:  31    -0.345564169473E+03   -0.11858E-04   -0.25680E-05 31680   0.443E-02    0.104E-01
DAV:  32    -0.345564203156E+03   -0.33683E-04   -0.23970E-05 34860   0.425E-02    0.796E-02
DAV:  33    -0.345564239807E+03   -0.36651E-04   -0.26534E-05 41295   0.484E-02    0.603E-02
DAV:  34    -0.345564250916E+03   -0.11109E-04   -0.28214E-05 39645   0.517E-02    0.152E-02
DAV:  35    -0.345564252209E+03   -0.12928E-05   -0.10452E-05 24750   0.275E-02
   1 F= -.34556425E+03 E0= -.34551071E+03  d E =-.107090E+00  mag=    39.9998
  in kB     143.22403   150.27084   143.22156     0.00000     0.00000     0.00000
  external pressure =      145.57 kB  Pullay stress =        0.00 kB

PbO at 16 GPa, as DFT relaxed it:
Pbcm; a 5.372, b 4.888, c 4.616, α 90.0, β 90.0, γ 90.0
Pb 4d 0.258 0.009 0.750
O 4d 0.148 0.563 0.750
Pb has 4 O at 2.20–2.41 Å.

VASP's OSZICAR for PbO at 16 GPa, and the stress from its OUTCAR, to which the script adds a correction for the finite basis (the Pulay stress):
       N       E                     dE             d eps       ncg     rms          rms(c)
DAV:   1    -0.254234502463E+03   -0.25423E+03   -0.19357E+00  5056   0.175E+01    0.116E+00
DAV:   2    -0.254227489156E+03    0.70133E-02   -0.14062E-01  6352   0.477E+00    0.544E-01
DAV:   3    -0.254227175069E+03    0.31409E-03   -0.11809E-02  5408   0.837E-01    0.276E-01
DAV:   4    -0.254227794262E+03   -0.61919E-03   -0.25871E-03  5616   0.479E-01    0.901E-02
DAV:   5    -0.254227876335E+03   -0.82074E-04   -0.64368E-04  5824   0.251E-01    0.448E-02
DAV:   6    -0.254227846799E+03    0.29536E-04   -0.73464E-05  5424   0.102E-01    0.146E-02
DAV:   7    -0.254227849102E+03   -0.23029E-05   -0.13836E-05  5120   0.252E-02
   1 F= -.25422785E+03 E0= -.25422785E+03  d E =-.240057E-13
  in kB     159.07657   158.74000   157.88862     0.00000     0.00000     0.00000
  external pressure =      158.57 kB  Pullay stress =        0.00 kB

MoPbO3 at 16 GPa, as DFT relaxed it:
Pm-3m; a 3.900, b 3.900, c 3.900, α 90.0, β 90.0, γ 90.0
Mo 1a 0.000 0.000 0.000
Pb 1b 0.500 0.500 0.500
O 3d 0.000 0.000 0.500
Mo has 6 O at 1.95 Å; Pb has 12 O at 2.76 Å.

VASP's OSZICAR for MoPbO3 at 16 GPa, and the stress from its OUTCAR, to which the script adds a correction for the finite basis (the Pulay stress):
       N       E                     dE             d eps       ncg     rms          rms(c)
DAV:   1     0.613148104048E+03    0.61315E+03   -0.28337E+04  8808   0.219E+03
DAV:   2    -0.371804840576E+02   -0.65033E+03   -0.59127E+03  8536   0.884E+02
DAV:   3    -0.128681829935E+03   -0.91501E+02   -0.87837E+02  8392   0.306E+02
DAV:   4    -0.134883504074E+03   -0.62017E+01   -0.61678E+01  8640   0.924E+01
DAV:   5    -0.135314961777E+03   -0.43146E+00   -0.43134E+00  8776   0.201E+01
DAV:   6    -0.135332006616E+03   -0.17045E-01   -0.17044E-01  9808   0.369E+00    0.202E+01
DAV:   7    -0.109221292590E+03    0.26111E+02   -0.60824E+00  9104   0.402E+01    0.947E+00
DAV:   8    -0.107824992655E+03    0.13963E+01   -0.52544E+00 10280   0.225E+01    0.484E+00
DAV:   9    -0.107972303225E+03   -0.14731E+00   -0.31603E-01  8168   0.517E+00    0.449E+00
DAV:  10    -0.108042339650E+03   -0.70036E-01   -0.16716E-01  8656   0.512E+00    0.110E+00
DAV:  11    -0.108057130187E+03   -0.14791E-01   -0.27075E-02  8368   0.136E+00    0.537E-01
DAV:  12    -0.108057103910E+03    0.26277E-04   -0.59391E-03  9944   0.129E+00    0.249E-01
DAV:  13    -0.108057320424E+03   -0.21651E-03   -0.62840E-04  9280   0.270E-01    0.159E-01
DAV:  14    -0.108057557750E+03   -0.23733E-03   -0.26738E-04  9872   0.276E-01    0.724E-02
DAV:  15    -0.108057590701E+03   -0.32952E-04   -0.10905E-04  8528   0.119E-01    0.134E-02
DAV:  16    -0.108057591576E+03   -0.87458E-06   -0.79533E-06  7840   0.244E-02
   1 F= -.10805759E+03 E0= -.10805137E+03  d E =-.124404E-01  mag=     0.2208
  in kB     153.40427   153.40427   153.40427    -0.00000     0.00000    -0.00000
  external pressure =      153.40 kB  Pullay stress =        0.00 kB

SrMo5O8 at 16 GPa, as DFT relaxed it:
P21/c; a 7.382, b 8.921, c 9.714, α 90.0, β 109.3, γ 90.0
Sr 4e 0.747 0.503 0.542
Mo 4e 0.108 0.886 0.482
Mo 4e 0.881 0.883 0.681
Mo 4e 0.676 0.873 0.386
Mo 4e 0.312 0.870 0.297
Mo 4e 0.497 0.876 0.586
O 4e 0.896 0.003 0.845
O 4e 0.501 0.781 0.934
O 4e 0.492 0.004 0.231
O 4e 0.901 0.751 0.018
O 4e 0.295 0.756 0.114
O 4e 0.702 0.760 0.213
O 4e 0.101 0.760 0.824
O 4e 0.881 0.000 0.327
Sr has 10 O at 2.50–2.78 Å; Mo has 4 or 5 O at 1.89–2.11 Å; Mo–Mo contacts of 2.54–2.78 Å.

VASP's OSZICAR for SrMo5O8 at 16 GPa, and the stress from its OUTCAR, to which the script adds a correction for the finite basis (the Pulay stress):
       N       E                     dE             d eps       ncg     rms          rms(c)
DAV:   1    -0.919154932150E+03   -0.91915E+03   -0.14804E+01 13623   0.177E+01    0.194E+01
DAV:   2    -0.918659856473E+03    0.49508E+00   -0.48239E+00 14469   0.167E+01    0.114E+01
DAV:   3    -0.918371539223E+03    0.28832E+00   -0.16765E+00 14298   0.102E+01    0.704E+00
DAV:   4    -0.918165606138E+03    0.20593E+00   -0.52364E-01 14226   0.573E+00    0.155E+00
DAV:   5    -0.918157429110E+03    0.81770E-02   -0.16434E-01 14262   0.297E+00    0.812E-01
DAV:   6    -0.918156359430E+03    0.10697E-02   -0.41179E-02 14028   0.120E+00    0.369E-01
DAV:   7    -0.918157347088E+03   -0.98766E-03   -0.53216E-03 14388   0.298E-01    0.304E-01
DAV:   8    -0.918157570056E+03   -0.22297E-03   -0.67851E-04 14856   0.147E-01    0.133E-01
DAV:   9    -0.918157572838E+03   -0.27823E-05   -0.25420E-04 12696   0.118E-01    0.562E-02
DAV:  10    -0.918157543135E+03    0.29703E-04   -0.55640E-05  8106   0.702E-02    0.265E-02
DAV:  11    -0.918157546274E+03   -0.31387E-05   -0.21799E-05  6495   0.258E-02
   1 F= -.91815755E+03 E0= -.91815755E+03  d E =-.324326E-10
  in kB     152.62238   154.51805   154.16376     0.00000     0.00000    -0.99358
  external pressure =      153.77 kB  Pullay stress =        0.00 kB

SrMoO4 at 16 GPa, as DFT relaxed it:
P212121; a 3.848, b 5.435, c 12.955, α 90.0, β 90.0, γ 90.0
Sr 4a 0.989 0.364 0.365
Mo 4a 0.960 0.635 0.636
O 4a 0.016 0.379 0.553
O 4a 0.001 0.386 0.946
O 4a 0.509 0.119 0.841
O 4a 0.513 0.663 0.244
Sr has 11 O at 2.44–2.91 Å; Mo has 6 O at 1.73–2.15 Å.

VASP's OSZICAR for SrMoO4 at 16 GPa, and the stress from its OUTCAR, to which the script adds a correction for the finite basis (the Pulay stress):
       N       E                     dE             d eps       ncg     rms          rms(c)
DAV:   1    -0.340942380219E+03   -0.34094E+03   -0.76416E+00  8824   0.248E+01    0.200E+01
DAV:   2    -0.340156159932E+03    0.78622E+00   -0.44310E+00  9964   0.248E+01    0.120E+01
DAV:   3    -0.339801455992E+03    0.35470E+00   -0.13369E+00  9584   0.134E+01    0.734E+00
DAV:   4    -0.339725977742E+03    0.75478E-01   -0.42302E-01  8948   0.411E+00    0.113E+00
DAV:   5    -0.339712919576E+03    0.13058E-01   -0.54320E-02  9720   0.181E+00    0.491E-01
DAV:   6    -0.339713512703E+03   -0.59313E-03   -0.20557E-02  8980   0.616E-01    0.257E-01
DAV:   7    -0.339713319049E+03    0.19365E-03   -0.10382E-03  9504   0.304E-01    0.845E-02
DAV:   8    -0.339713327645E+03   -0.85959E-05   -0.40933E-04  8676   0.114E-01    0.447E-02
DAV:   9    -0.339713314230E+03    0.13415E-04   -0.21368E-05  5616   0.485E-02    0.171E-02
DAV:  10    -0.339713312825E+03    0.14049E-05   -0.26283E-05  6104   0.268E-02
   1 F= -.33971331E+03 E0= -.33971331E+03  d E =-.294025E-45
  in kB     157.22664   155.71292   155.14142     0.00000     0.00000     0.00000
  external pressure =      156.03 kB  Pullay stress =        0.00 kB
